# A search for the first reaction for S36: Ca9Ge4Kr5O27

Its self-consistent runs, the preliminary ones and those for corrections included. Energies and band edges depend on the cutoff and k-points, and different programs and functionals share no zero
| Program | Functional | Cutoff (eV) | Cell | Å³/atom | k-points | Energy (eV) | Pressure (GPa) | Largest force (eV/Å) |
| --- | --- | --- | --- | --- | --- | --- | --- | --- |
| VASP | r2scan+rvv10 (spin) | 500 | Kr1 | 54.180 | 10 | −12.25009 |  | 0.0000 |
| VASP | r2scan+rvv10 | 600 | Kr1 | 43.948 | 8 | −12.26889 | 0.001 | 0.0000 |
| VASP | r2scan+rvv10 | 600 | Kr1 | 44.009 | 8 | −12.26890 | 0.000 | 0.0000 |
| VASP | r2scan+rvv10 | 600 | Kr1 | 44.009 | 22 | −12.26941 | −0.014 | 0.0000 |
| VASP | r2scan+rvv10 (spin) | 500 | O8 | 12.975 | 12 | −45.84282 |  | 0.6843 |
| VASP | r2scan+rvv10 (spin) | 600 | O8 | 16.455 | 12 | −46.56322 | 0.073 | 0.0369 |
| VASP | r2scan+rvv10 (spin) | 600 | O8 | 16.382 | 9 | −46.56355 | 0.006 | 0.0039 |
| VASP | r2scan+rvv10 | 500 | O8 | 16.382 | 9 | −40.87446 |  | 0.2175 |
| VASP | r2scan+rvv10 (spin) | 500 | O8 | 16.382 | 9 | −46.54379 |  | 0.1064 |
| VASP | r2scan+rvv10 (spin) | 500 | O8 | 16.382 | 9 | −46.54180 |  | 0.0977 |
| VASP | r2scan+rvv10 (spin) | 500 | O16 | 16.382 | 9 | −93.07050 |  | 0.0945 |
| VASP | r2scan+rvv10 (spin) | 500 | O16 | 16.382 | 10 | −93.08611 |  | 0.0901 |
| VASP | r2scan+rvv10 (spin) | 600 | O8 | 16.382 | 26 | −46.56329 | −0.103 | 0.0045 |
| VASP | r2scan+rvv10 (spin) | 500 | O8 | 12.975 | 24 | −45.84319 |  | 0.6848 |
| VASP | r2scan+rvv10 (spin) | 500 | O8 | 12.975 | 24 | −46.15198 |  | 0.6853 |
| VASP | r2scan+rvv10 (spin) | 500 | O16 | 12.975 | 22 | −92.15458 |  | 0.7489 |
| VASP | r2scan+rvv10 (spin) | 500 | Ca2O4 | 12.325 | 21 | −59.79426 |  | 0.1237 |
| VASP | r2scan+rvv10 | 600 | Ca2O4 | 12.144 | 18 | −59.81788 | 0.023 | 0.0125 |
| VASP | r2scan+rvv10 | 600 | Ca2O4 | 12.144 | 95 | −59.81779 | 0.030 | 0.0126 |
| VASP | r2scan+rvv10 (spin) | 500 | Ca8Ge4O16 | 14.464 | 6 | −319.04652 |  | 0.2041 |
| VASP | r2scan+rvv10 | 600 | Ca8Ge4O16 | 14.283 | 5 | −319.14020 | 0.009 | 0.0185 |
| VASP | r2scan+rvv10 | 600 | Ca8Ge4O16 | 14.283 | 16 | −319.14242 | −0.001 | 0.0193 |
| VASP | r2scan+rvv10 | 600 | O1H2 | 650.000 | 1 | −15.06425 | −0.002 | 0.0013 |
| VASP | r2scan+rvv10 | 600 | O1H2 | 650.000 | 1 | −15.06427 | −0.002 | 0.0012 |
| VASP | r2scan+rvv10 (spin) | 500 | H24O12 | 7.553 | 6 | −189.25167 |  | 0.1471 |
| VASP | r2scan+rvv10 | 600 | H24O12 | 7.623 | 6 | −189.36404 | 0.038 | 0.0118 |
| VASP | r2scan+rvv10 | 600 | H24O12 | 7.623 | 16 | −189.36341 | −0.243 | 0.0126 |
| VASP | r2scan+rvv10 (spin) | 500 | H24O12 | 7.799 | 6 | −189.14530 |  | 0.1302 |
| VASP | r2scan+rvv10 | 600 | H24O12 | 7.701 | 6 | −189.29031 | 0.011 | 0.0062 |
| VASP | r2scan+rvv10 | 600 | H24O12 | 7.701 | 18 | −189.29003 | −0.193 | 0.0065 |
| VASP | r2scan+rvv10 (spin) | 500 | H8O4 | 6.227 | 12 | −63.04217 |  | 0.1829 |
| VASP | r2scan+rvv10 | 600 | H8O4 | 6.065 | 12 | −63.09342 | 0.128 | 0.0228 |
| VASP | r2scan+rvv10 | 600 | H8O4 | 6.065 | 40 | −63.09315 | −0.150 | 0.0230 |
| VASP | r2scan+rvv10 (spin) | 500 | Ca1H2O2 | 11.031 | 17 | −40.26302 |  | 0.1283 |
| VASP | r2scan+rvv10 | 600 | Ca1H2O2 | 10.459 | 14 | −40.29816 | −0.026 | 0.0083 |
| VASP | r2scan+rvv10 | 600 | Ca1H2O2 | 10.459 | 60 | −40.29771 | −0.126 | 0.0090 |
| VASP | r2scan+rvv10 (spin) | 500 | Ca16Ge8H16O40 | 12.107 | 5 | −765.26728 |  | 0.2655 |
| VASP | r2scan+rvv10 | 600 | Ca16Ge8H16O40 | 11.985 | 4 | −765.49178 | −0.013 | 0.0356 |
| VASP | r2scan+rvv10 | 600 | Ca16Ge8H16O40 | 11.985 | 10 | −765.49484 | −0.085 | 0.0344 |
| VASP | r2scan+rvv10 (spin) | 500 | Ca16Ge12H8O44 | 13.039 | 4 | −824.73793 |  | 0.3103 |
| VASP | r2scan+rvv10 | 600 | Ca16Ge12H8O44 | 12.684 | 4 | −825.12971 | 0.005 | 0.0282 |
| VASP | r2scan+rvv10 | 600 | Ca16Ge12H8O44 | 12.684 | 9 | −825.13037 | −0.066 | 0.0413 |
| VASP | r2scan+rvv10 (spin) | 500 | Ca10Ge6O22 | 13.695 | 7 | −429.39062 |  | 0.2512 |
| VASP | r2scan+rvv10 | 600 | Ca10Ge6O22 | 13.502 | 6 | −429.50825 | 0.050 | 0.0040 |
| VASP | r2scan+rvv10 | 600 | Ca10Ge6O22 | 13.502 | 26 | −429.51034 | −0.166 | 0.0044 |
| VASP | r2scan+rvv10 (spin) | 500 | Ca16Ge16O48 | 12.122 | 3 | −885.85436 |  | 0.2712 |
| VASP | r2scan+rvv10 | 600 | Ca16Ge16O48 | 12.010 | 3 | −886.05666 | 0.023 | 0.0239 |
| VASP | r2scan+rvv10 | 600 | Ca16Ge16O48 | 12.010 | 6 | −886.06677 | −0.001 | 0.0235 |
